# Core-level photoemission: TlPPo3, polymorph S2 (part 1 of 2)

The nominal charges in TlPPo3 are Tl +1, P +5 and Po -2.

A core electron's binding energy is the cost of taking it out, and has two parts. The first is the depth of its level in the ground state, which follows the electrostatic potential at the atom. The second is the energy that the other electrons gain as they screen the hole. The second's change between crystals can outweigh the first's, so both are calculated. What the hole adds to the depth is E(hole) − E(ground) + the level in that supercell + the images' correction, or in a metal less the Fermi level in place of that correction. Softer PAW files move the zero of all levels, so a supercell's level differs from that in the crystal's own cell.

The depths come from the crystal's own cell, in r²SCAN at a cutoff of 500 eV, on the structure that r²SCAN+rVV10 relaxed. They are repeated in LAK, a meta-GGA of another design, for an error bar. A level includes exchange and correlation, and feels the potential over its own shell, so its shifts differ from shell to shell, and from those of the electrostatic potential at the core. The holes are made one at a time in supercells, in the same functional at 450 eV with the atoms held, and with softer PAW files for the atoms that only screen. They are made on sites that are picked to differ in depth and in neighbours, and each other site takes the screening of the one that is most like it in both.

Every energy with a hole holds a constant of that atom's PAW file, so the sums below aren't binding energies, and only their differences between crystals or sites have meaning. Each crystal's energies are counted from its own valence top, or from its Fermi level if it has no gap. A spectrometer counts from the Fermi level, whose place in a gap depends on the sample, so a measurement would shift all of one insulator's lines together, and their spacings are the safer test. Spin–orbit partners, multiplets and satellites aren't calculated.

Polymorph S2 has the space group P1 and 40 atoms in its cell. Taken as metals: TlPPo3, TlPo, Po. Po is taken as a metal, but on this k-mesh has 0.42 eV between its filled and empty levels. Its zero, and any shift between it and another phase, is unsure by about that much, which ± leaves out.

For reference, TlPo, Po and P are relaxed in the same way and put through the same calculation. They made up the lowest mixture of competing phases at 0 K in the learned potential of the structure search. DFT may favour another mixture, so a sample that split could hold other phases, with other spectra.

## TlPPo3, polymorph S2

Within 0.02 Å its space group is P1, and its cell of 40 atoms has these vectors in Å, which fix x, y and z: a₁ = (6.4771, 0.0000, 0.0000); a₂ = (-3.1948, 13.2278, 0.0000); a₃ = (-0.2177, -2.3727, 16.1578). Each atom's number in VASP's tables for this cell (a supercell has its own), its site and its fractional coordinates are:

```
  1 P1    0.33423 0.85855 0.08624
  2 P2    0.60804 0.26413 0.00570
  3 P3    0.40436 0.35554 0.06700
  4 P4    0.54090 0.77241 0.02021
  5 P5    0.83781 0.85814 0.08469
  6 P6    0.10758 0.26389 0.00511
  7 P7    0.90789 0.36055 0.06097
  8 P8    0.03885 0.76437 0.02664
  9 Tl1   0.29516 0.05379 0.84799
 10 Tl2   0.92174 0.52386 0.93748
 11 Tl3   0.25186 0.11976 0.63968
 12 Tl4   0.96757 0.60717 0.16492
 13 Tl5   0.41511 0.63695 0.63791
 14 Tl6   0.44303 0.58729 0.27028
 15 Tl7   0.38588 0.55886 0.82829
 16 Tl8   0.71298 0.09716 0.26092
 17 Po1   0.01918 0.35793 0.43318
 18 Po2   0.65899 0.60371 0.45999
 19 Po3   0.43985 0.32568 0.23322
 20 Po4   0.64379 0.29291 0.83625
 21 Po5   0.71168 0.36515 0.65826
 22 Po6   0.47140 0.06351 0.05468
 23 Po7   0.80848 0.85576 0.45635
 24 Po8   0.42823 0.11353 0.44766
 25 Po9   0.81543 0.84194 0.25475
 26 Po10  0.50262 0.82891 0.85202
 27 Po11  0.97581 0.87358 0.67378
 28 Po12  0.87080 0.58562 0.74300
 29 Po13  0.51073 0.34477 0.43319
 30 Po14  0.14893 0.59806 0.44957
 31 Po15  0.95117 0.34862 0.23565
 32 Po16  0.14649 0.29887 0.83450
 33 Po17  0.21255 0.36449 0.65311
 34 Po18  0.97416 0.06539 0.04665
 35 Po19  0.30211 0.84165 0.45567
 36 Po20  0.92428 0.09337 0.46599
 37 Po21  0.31761 0.84669 0.25753
 38 Po22  0.99345 0.81185 0.85194
 39 Po23  0.48801 0.89414 0.67668
 40 Po24  0.47521 0.56894 0.04440
```

| Site | Atoms in the cell | Neighbours (within 1.2 times either atom's nearest, as they are or scaled by covalent radii, with no atom but hydrogen between; a cation among anions lists only those) |
| --- | --- | --- |
| P1 | 1 | 2 Po at 2.83–2.84 Å |
| P2 | 1 | 2 Po at 2.85–2.89 Å |
| P3 | 1 | 2 Po at 2.81–2.91 Å |
| P4 | 1 | 2 Po at 2.79–2.98 Å |
| P5 | 1 | 2 Po at 2.82–2.91 Å |
| P6 | 1 | 2 Po at 2.82–2.90 Å |
| P7 | 1 | 1 Po at 2.89 Å |
| P8 | 1 | 1 Po at 3.04 Å |
| Tl1 | 1 | 8 Po at 3.42–3.88 Å |
| Tl2 | 1 | 5 Po at 3.42–3.88 Å |
| Tl3 | 1 | 7 Po at 3.35–3.90 Å |
| Tl4 | 1 | 5 Po at 3.62–3.96 Å |
| Tl5 | 1 | 7 Po at 3.35–4.01 Å |
| Tl6 | 1 | 7 Po at 3.34–3.95 Å |
| Tl7 | 1 | 6 Po at 3.41–3.71 Å |
| Tl8 | 1 | 8 Po at 3.49–3.99 Å |
| Po1 | 1 | 4 Po at 3.15–3.26 Å; 2 Po at 3.62–3.77 Å |
| Po2 | 1 | 4 Po at 3.20–3.39 Å; 2 Tl at 3.34–3.35 Å |
| Po3 | 1 | 1 P at 2.81 Å; 3 Po at 3.25–3.26 Å; 1 Tl at 3.52 Å; 1 Tl at 3.99 Å |
| Po4 | 1 | 1 P at 2.85 Å; 3 Po at 3.20–3.24 Å; 2 Tl at 3.42–3.53 Å |
| Po5 | 1 | 4 Po at 3.06–3.25 Å; 1 Tl at 3.89 Å |
| Po6 | 1 | 2 P at 2.84–2.89 Å; 2 Po at 3.23–3.26 Å; 2 Tl at 3.52–3.62 Å |
| Po7 | 1 | 6 Po at 3.12–3.66 Å |
| Po8 | 1 | 4 Po at 3.11–3.62 Å; 2 Tl at 3.35–3.59 Å |
| Po9 | 1 | 1 P at 2.82 Å; 3 Po at 3.24–3.27 Å; 3 Tl at 3.67–3.77 Å |
| Po10 | 1 | 1 P at 2.98 Å; 3 Po at 3.12–3.25 Å; 2 Tl at 3.54–3.63 Å; 1 Tl at 4.01 Å |
| Po11 | 1 | 3 Po at 3.15–3.26 Å; 2 Tl at 3.53–3.73 Å; 1 Po at 3.66 Å |
| Po12 | 1 | 2 Po at 3.06–3.25 Å; 5 Tl at 3.41–3.90 Å |
| Po13 | 1 | 5 Po at 3.11–3.39 Å |
| Po14 | 1 | 4 Po at 3.15–3.29 Å; 2 Tl at 3.42–3.52 Å |
| Po15 | 1 | 1 P at 2.89 Å; 3 Po at 3.23–3.25 Å; 3 Tl at 3.49–3.95 Å |
| Po16 | 1 | 1 P at 2.90 Å; 3 Po at 3.22–3.24 Å; 4 Tl at 3.53–3.90 Å |
| Po17 | 1 | 3 Po at 3.22–3.25 Å; 3 Tl at 3.38–3.68 Å; 1 Po at 3.77 Å |
| Po18 | 1 | 2 P at 2.82–2.91 Å; 2 Po at 3.23–3.26 Å; 2 Tl at 3.88–3.92 Å |
| Po19 | 1 | 4 Po at 3.22–3.25 Å; 2 Po at 3.62–3.71 Å |
| Po20 | 1 | 4 Po at 3.12–3.62 Å; 2 Tl at 3.45–3.61 Å |
| Po21 | 1 | 1 P at 2.83 Å; 3 Po at 3.24–3.25 Å; 3 Tl at 3.62–3.84 Å |
| Po22 | 1 | 1 P at 3.04 Å; 4 Po at 3.15–3.25 Å; 1 Tl at 3.42 Å |
| Po23 | 1 | 3 Po at 3.12–3.26 Å; 3 Tl at 3.39–3.85 Å; 1 Po at 3.71 Å |
| Po24 | 1 | 2 P at 2.79–2.91 Å; 6 Tl at 3.53–3.96 Å |

The ground state in r²SCAN, on a 5×3×2 mesh, where the Fermi level is at 2.4111 eV. Its core levels, by atom, are:

```
       N       E                     dE             d eps       ncg     rms          rms(c)
DAV:  10    -0.192208234136E+04   -0.57471E-05   -0.77804E-06  6972   0.213E-02
   1 F= -.19220823E+04 E0= -.19220526E+04  d E =-.595754E-01

the core state eigenenergies are
   1-  1s  -2105.9483  2s   -175.4965  2p   -125.7040
   2-  1s  -2105.9003  2s   -175.4627  2p   -125.6693
   3-  1s  -2105.8965  2s   -175.4570  2p   -125.6637
   4-  1s  -2105.8144  2s   -175.3842  2p   -125.5902
   5-  1s  -2105.8969  2s   -175.4478  2p   -125.6550
   6-  1s  -2105.9298  2s   -175.4848  2p   -125.6919
   7-  1s  -2105.6224  2s   -175.2090  2p   -125.4140
   8-  1s  -2105.4361  2s   -175.0422  2p   -125.2457
   9-  1s -85808.9538  2s -15317.2701  2p -13181.1919  3s  -3672.2766  3p  -3055.8580
       3d  -2419.3484  4s   -827.4565  4p   -624.3322  4d   -386.0654  4f   -122.2948
       5p    -75.9126
  10-  1s -85808.8209  2s -15317.1393  2p -13181.0610  3s  -3672.1468  3p  -3055.7282
       3d  -2419.2187  4s   -827.3274  4p   -624.2032  4d   -385.9365  4f   -122.1660
       5p    -75.7814
  11-  1s -85808.7581  2s -15317.0765  2p -13180.9982  3s  -3672.0831  3p  -3055.6645
       3d  -2419.1550  4s   -827.2623  4p   -624.1380  4d   -385.8712  4f   -122.1005
       5p    -75.7130
  12-  1s -85809.0605  2s -15317.3746  2p -13181.2965  3s  -3672.3796  3p  -3055.9609
       3d  -2419.4514  4s   -827.5572  4p   -624.4327  4d   -386.1656  4f   -122.3947
       5p    -76.0081
  13-  1s -85808.6786  2s -15316.9971  2p -13180.9188  3s  -3672.0040  3p  -3055.5854
       3d  -2419.0759  4s   -827.1837  4p   -624.0595  4d   -385.7927  4f   -122.0221
       5p    -75.6360
  14-  1s -85808.8069  2s -15317.1241  2p -13181.0459  3s  -3672.1302  3p  -3055.7116
       3d  -2419.2021  4s   -827.3089  4p   -624.1845  4d   -385.9176  4f   -122.1469
       5p    -75.7595
  15-  1s -85808.8031  2s -15317.1217  2p -13181.0434  3s  -3672.1287  3p  -3055.7100
       3d  -2419.2006  4s   -827.3083  4p   -624.1840  4d   -385.9172  4f   -122.1467
       5p    -75.7594
  16-  1s -85808.7993  2s -15317.1138  2p -13181.0357  3s  -3672.1191  3p  -3055.7005
       3d  -2419.1909  4s   -827.2975  4p   -624.1731  4d   -385.9061  4f   -122.1353
       5p    -75.7517
  17-  1s -93465.7027  2s -16910.0567  2p -14429.8799  3s  -4121.5709  3p  -3413.8094
       3d  -2716.7472  4s   -967.2272  4p   -734.2626  4d   -471.4538  4f   -183.0882
       5p   -107.0072
  18-  1s -93465.1782  2s -16909.5376  2p -14429.3606  3s  -4121.0533  3p  -3413.2918
       3d  -2716.2298  4s   -966.7104  4p   -733.7459  4d   -470.9374  4f   -182.5719
       5p   -106.4903
  19-  1s -93465.4992  2s -16909.8523  2p -14429.6756  3s  -4121.3675  3p  -3413.6061
       3d  -2716.5435  4s   -967.0263  4p   -734.0620  4d   -471.2534  4f   -182.8879
       5p   -106.8138
  20-  1s -93465.6763  2s -16910.0308  2p -14429.8539  3s  -4121.5474  3p  -3413.7860
       3d  -2716.7233  4s   -967.2082  4p   -734.2442  4d   -471.4357  4f   -183.0705
       5p   -107.0006
  21-  1s -93465.7500  2s -16910.1030  2p -14429.9262  3s  -4121.6167  3p  -3413.8552
       3d  -2716.7930  4s   -967.2722  4p   -734.3075  4d   -471.4986  4f   -183.1329
       5p   -107.0497
  22-  1s -93465.4041  2s -16909.7589  2p -14429.5820  3s  -4121.2761  3p  -3413.5147
       3d  -2716.4519  4s   -966.9380  4p   -733.9740  4d   -471.1657  4f   -182.8005
       5p   -106.7330
  23-  1s -93465.8966  2s -16910.2466  2p -14430.0700  3s  -4121.7601  3p  -3413.9986
       3d  -2716.9361  4s   -967.4168  4p   -734.4522  4d   -471.6433  4f   -183.2777
       5p   -107.2000
  24-  1s -93465.4366  2s -16909.7922  2p -14429.6154  3s  -4121.3062  3p  -3413.5447
       3d  -2716.4827  4s   -966.9618  4p   -733.9971  4d   -471.1883  4f   -182.8227
       5p   -106.7393
  25-  1s -93465.4800  2s -16909.8348  2p -14429.6579  3s  -4121.3509  3p  -3413.5895
       3d  -2716.5269  4s   -967.0108  4p   -734.0467  4d   -471.2382  4f   -182.8729
       5p   -106.8009
  26-  1s -93465.6030  2s -16909.9562  2p -14429.7795  3s  -4121.4715  3p  -3413.7101
       3d  -2716.6475  4s   -967.1304  4p   -734.1661  4d   -471.3575  4f   -182.9921
       5p   -106.9183
  27-  1s -93465.3870  2s -16909.7423  2p -14429.5655  3s  -4121.2558  3p  -3413.4943
       3d  -2716.4323  4s   -966.9103  4p   -733.9455  4d   -471.1366  4f   -182.7709
       5p   -106.6850
  28-  1s -93465.1538  2s -16909.5115  2p -14429.3346  3s  -4121.0265  3p  -3413.2649
       3d  -2716.2029  4s   -966.6832  4p   -733.7187  4d   -470.9100  4f   -182.5445
       5p   -106.4631
  29-  1s -93465.9165  2s -16910.2667  2p -14430.0901  3s  -4121.7801  3p  -3414.0186
       3d  -2716.9562  4s   -967.4365  4p   -734.4719  4d   -471.6631  4f   -183.2974
       5p   -107.2189
  30-  1s -93465.5286  2s -16909.8829  2p -14429.7062  3s  -4121.3982  3p  -3413.6367
       3d  -2716.5743  4s   -967.0567  4p   -734.0924  4d   -471.2838  4f   -182.9184
       5p   -106.8432
  31-  1s -93465.4938  2s -16909.8473  2p -14429.6705  3s  -4121.3624  3p  -3413.6009
       3d  -2716.5385  4s   -967.0208  4p   -734.0565  4d   -471.2479  4f   -182.8824
       5p   -106.8072
  32-  1s -93465.6267  2s -16909.9801  2p -14429.8034  3s  -4121.4955  3p  -3413.7341
       3d  -2716.6715  4s   -967.1545  4p   -734.1902  4d   -471.3816  4f   -183.0162
       5p   -106.9423
  33-  1s -93465.2893  2s -16909.6475  2p -14429.4705  3s  -4121.1625  3p  -3413.4010
       3d  -2716.3390  4s   -966.8187  4p   -733.8541  4d   -471.0454  4f   -182.6798
       5p   -106.5962
  34-  1s -93465.2922  2s -16909.6464  2p -14429.4696  3s  -4121.1628  3p  -3413.4013
       3d  -2716.3387  4s   -966.8232  4p   -733.8591  4d   -471.0506  4f   -182.6853
       5p   -106.6147
  35-  1s -93465.5970  2s -16909.9514  2p -14429.7746  3s  -4121.4654  3p  -3413.7038
       3d  -2716.6417  4s   -967.1210  4p   -734.1563  4d   -471.3475  4f   -182.9818
       5p   -106.8991
  36-  1s -93465.3551  2s -16909.7111  2p -14429.5342  3s  -4121.2247  3p  -3413.4632
       3d  -2716.4012  4s   -966.8795  4p   -733.9148  4d   -471.1059  4f   -182.7402
       5p   -106.6549
  37-  1s -93465.4507  2s -16909.8053  2p -14429.6284  3s  -4121.3216  3p  -3413.5601
       3d  -2716.4975  4s   -966.9818  4p   -734.0176  4d   -471.2092  4f   -182.8438
       5p   -106.7725
  38-  1s -93465.8800  2s -16910.2309  2p -14430.0542  3s  -4121.7457  3p  -3413.9842
       3d  -2716.9216  4s   -967.4044  4p   -734.4401  4d   -471.6314  4f   -183.2659
       5p   -107.1926
  39-  1s -93465.4434  2s -16909.7986  2p -14429.6218  3s  -4121.3123  3p  -3413.5507
       3d  -2716.4888  4s   -966.9670  4p   -734.0022  4d   -471.1933  4f   -182.8276
       5p   -106.7417
  40-  1s -93465.2519  2s -16909.6078  2p -14429.4310  3s  -4121.1227  3p  -3413.3612
       3d  -2716.2991  4s   -966.7796  4p   -733.8151  4d   -471.0064  4f   -182.6409
       5p   -106.5603
```

The ground state in LAK, on a 5×3×2 mesh, where the Fermi level is at 2.7885 eV. Its core levels, by atom, are:

```
       N       E                     dE             d eps       ncg     rms          rms(c)
DAV:  10     0.172286039205E+04   -0.72055E-05   -0.35791E-05  9808   0.310E-02
   1 F= 0.17228604E+04 E0= 0.17228929E+04  d E =-.649173E-01

the core state eigenenergies are
   1-  1s  -2109.2781  2s   -177.5723  2p   -127.4748
   2-  1s  -2109.2176  2s   -177.5263  2p   -127.4279
   3-  1s  -2109.2135  2s   -177.5214  2p   -127.4231
   4-  1s  -2109.1431  2s   -177.4570  2p   -127.3583
   5-  1s  -2109.2095  2s   -177.5082  2p   -127.4104
   6-  1s  -2109.2484  2s   -177.5492  2p   -127.4513
   7-  1s  -2108.8934  2s   -177.2304  2p   -127.1303
   8-  1s  -2108.7017  2s   -177.0566  2p   -126.9555
   9-  1s -85843.6077  2s -15339.3151  2p -13205.5663  3s  -3682.1448  3p  -3066.3352
       3d  -2431.1555  4s   -832.0549  4p   -628.8702  4d   -390.6755  4f   -126.3504
       5p    -77.1837
  10-  1s -85843.4629  2s -15339.1737  2p -13205.4247  3s  -3682.0052  3p  -3066.1956
       3d  -2431.0158  4s   -831.9176  4p   -628.7332  4d   -390.5388  4f   -126.2141
       5p    -77.0530
  11-  1s -85843.4147  2s -15339.1245  2p -13205.3756  3s  -3681.9547  3p  -3066.1451
       3d  -2430.9655  4s   -831.8650  4p   -628.6802  4d   -390.4856  4f   -126.1606
       5p    -76.9922
  12-  1s -85843.7045  2s -15339.4090  2p -13205.6604  3s  -3682.2368  3p  -3066.4272
       3d  -2431.2476  4s   -832.1442  4p   -628.9591  4d   -390.7640  4f   -126.4385
       5p    -77.2644
  13-  1s -85843.3536  2s -15339.0642  2p -13205.3153  3s  -3681.8948  3p  -3066.0852
       3d  -2430.9056  4s   -831.8058  4p   -628.6212  4d   -390.4266  4f   -126.1017
       5p    -76.9356
  14-  1s -85843.4620  2s -15339.1710  2p -13205.4222  3s  -3682.0004  3p  -3066.1908
       3d  -2431.0113  4s   -831.9098  4p   -628.7250  4d   -390.5302  4f   -126.2050
       5p    -77.0350
  15-  1s -85843.4782  2s -15339.1893  2p -13205.4404  3s  -3682.0202  3p  -3066.2106
       3d  -2431.0310  4s   -831.9316  4p   -628.7471  4d   -390.5526  4f   -126.2277
       5p    -77.0635
  16-  1s -85843.4633  2s -15339.1681  2p -13205.4195  3s  -3681.9959  3p  -3066.1864
       3d  -2431.0068  4s   -831.9034  4p   -628.7184  4d   -390.5233  4f   -126.1978
       5p    -77.0246
  17-  1s -93500.7800  2s -16933.1311  2p -14455.4869  3s  -4132.0961  3p  -3425.0018
       3d  -2729.3051  4s   -972.2135  4p   -739.1835  4d   -476.5137  4f   -187.7232
       5p   -108.8013
  18-  1s -93500.2544  2s -16932.6105  2p -14454.9661  3s  -4131.5759  3p  -3424.4816
       3d  -2728.7852  4s   -971.6929  4p   -738.6629  4d   -475.9932  4f   -187.2028
       5p   -108.2808
  19-  1s -93500.5195  2s -16932.8686  2p -14455.2244  3s  -4131.8354  3p  -3424.7412
       3d  -2729.0441  4s   -971.9562  4p   -738.9265  4d   -476.2569  4f   -187.4667
       5p   -108.5534
  20-  1s -93500.6775  2s -16933.0284  2p -14455.3841  3s  -4131.9968  3p  -3424.9027
       3d  -2729.2054  4s   -972.1199  4p   -739.0905  4d   -476.4211  4f   -187.6311
       5p   -108.7235
  21-  1s -93500.8329  2s -16933.1823  2p -14455.5381  3s  -4132.1468  3p  -3425.0525
       3d  -2729.3558  4s   -972.2636  4p   -739.2334  4d   -476.5635  4f   -187.7730
       5p   -108.8494
  22-  1s -93500.4437  2s -16932.7940  2p -14455.1497  3s  -4131.7624  3p  -3424.6683
       3d  -2728.9709  4s   -971.8858  4p   -738.8565  4d   -476.1872  4f   -187.3972
       5p   -108.4901
  23-  1s -93500.9257  2s -16933.2733  2p -14455.6291  3s  -4132.2390  3p  -3425.1448
       3d  -2729.4477  4s   -972.3585  4p   -739.3287  4d   -476.6590  4f   -187.8686
       5p   -108.9522
  24-  1s -93500.5044  2s -16932.8567  2p -14455.2125  3s  -4131.8212  3p  -3424.7269
       3d  -2729.0304  4s   -971.9375  4p   -738.9074  4d   -476.2375  4f   -187.4470
       5p   -108.5227
  25-  1s -93500.4892  2s -16932.8402  2p -14455.1959  3s  -4131.8078  3p  -3424.7137
       3d  -2729.0165  4s   -971.9297  4p   -738.9002  4d   -476.2307  4f   -187.4406
       5p   -108.5298
  26-  1s -93500.6493  2s -16932.9992  2p -14455.3550  3s  -4131.9661  3p  -3424.8719
       3d  -2729.1747  4s   -972.0870  4p   -739.0573  4d   -476.3878  4f   -187.5976
       5p   -108.6845
  27-  1s -93500.4972  2s -16932.8490  2p -14455.2047  3s  -4131.8125  3p  -3424.7181
       3d  -2729.0218  4s   -971.9274  4p   -738.8970  4d   -476.2271  4f   -187.4364
       5p   -108.5086
  28-  1s -93500.2031  2s -16932.5577  2p -14454.9133  3s  -4131.5224  3p  -3424.4281
       3d  -2728.7317  4s   -971.6389  4p   -738.6088  4d   -475.9391  4f   -187.1486
       5p   -108.2244
  29-  1s -93500.9579  2s -16933.3056  2p -14455.6615  3s  -4132.2710  3p  -3425.1768
       3d  -2729.4798  4s   -972.3900  4p   -739.3601  4d   -476.6903  4f   -187.8999
       5p   -108.9822
  30-  1s -93500.5260  2s -16932.8775  2p -14455.2332  3s  -4131.8446  3p  -3424.7504
       3d  -2729.0534  4s   -971.9654  4p   -738.9358  4d   -476.2663  4f   -187.4761
       5p   -108.5632
  31-  1s -93500.5083  2s -16932.8582  2p -14455.2139  3s  -4131.8248  3p  -3424.7306
       3d  -2729.0335  4s   -971.9451  4p   -738.9153  4d   -476.2457  4f   -187.4555
       5p   -108.5415
  32-  1s -93500.6335  2s -16932.9834  2p -14455.3391  3s  -4131.9504  3p  -3424.8563
       3d  -2729.1591  4s   -972.0715  4p   -739.0419  4d   -476.3724  4f   -187.5822
       5p   -108.6701
  33-  1s -93500.3518  2s -16932.7070  2p -14455.0626  3s  -4131.6719  3p  -3424.5776
       3d  -2728.8813  4s   -971.7885  4p   -738.7584  4d   -476.0886  4f   -187.2981
       5p   -108.3744
  34-  1s -93500.3326  2s -16932.6818  2p -14455.0376  3s  -4131.6494  3p  -3424.5552
       3d  -2728.8579  4s   -971.7714  4p   -738.7419  4d   -476.0724  4f   -187.2823
       5p   -108.3721
  35-  1s -93500.6821  2s -16933.0337  2p -14455.3894  3s  -4131.9982  3p  -3424.9039
       3d  -2729.2073  4s   -972.1147  4p   -739.0846  4d   -476.4147  4f   -187.6242
       5p   -108.7005
  36-  1s -93500.4247  2s -16932.7772  2p -14455.1330  3s  -4131.7412  3p  -3424.6469
       3d  -2728.9505  4s   -971.8566  4p   -738.8264  4d   -476.1565  4f   -187.3659
       5p   -108.4396
  37-  1s -93500.4659  2s -16932.8168  2p -14455.1724  3s  -4131.7846  3p  -3424.6905
       3d  -2728.9932  4s   -971.9069  4p   -738.8774  4d   -476.2080  4f   -187.4179
       5p   -108.5081
  38-  1s -93500.9331  2s -16933.2806  2p -14455.6365  3s  -4132.2474  3p  -3425.1533
       3d  -2729.4560  4s   -972.3687  4p   -739.3391  4d   -476.6695  4f   -187.8793
       5p   -108.9671
  39-  1s -93500.5500  2s -16932.9013  2p -14455.2571  3s  -4131.8650  3p  -3424.7707
       3d  -2729.0743  4s   -971.9801  4p   -738.9498  4d   -476.2798  4f   -187.4892
       5p   -108.5621
  40-  1s -93500.2884  2s -16932.6398  2p -14454.9956  3s  -4131.6042  3p  -3424.5099
       3d  -2728.8133  4s   -971.7205  4p   -738.6904  4d   -476.0205  4f   -187.2300
       5p   -108.3067
```

A level's depth is the Fermi level less its own energy:

| Site | Shell | Depth in r²SCAN (eV) | Depth in LAK (eV) |
| --- | --- | --- | --- |
| P1 | 2p | 128.115 | 130.263 |
| P2 | 2p | 128.080 | 130.216 |
| P3 | 2p | 128.075 | 130.212 |
| P4 | 2p | 128.001 | 130.147 |
| P5 | 2p | 128.066 | 130.199 |
| P6 | 2p | 128.103 | 130.240 |
| P7 | 2p | 127.825 | 129.919 |
| P8 | 2p | 127.657 | 129.744 |
| Tl1 | 4f | 124.706 | 129.139 |
| Tl2 | 4f | 124.577 | 129.003 |
| Tl3 | 4f | 124.512 | 128.949 |
| Tl4 | 4f | 124.806 | 129.227 |
| Tl5 | 4f | 124.433 | 128.890 |
| Tl6 | 4f | 124.558 | 128.994 |
| Tl7 | 4f | 124.558 | 129.016 |
| Tl8 | 4f | 124.546 | 128.986 |
| Po1 | 4f | 185.499 | 190.512 |
| Po2 | 4f | 184.983 | 189.991 |
| Po3 | 4f | 185.299 | 190.255 |
| Po4 | 4f | 185.482 | 190.420 |
| Po5 | 4f | 185.544 | 190.562 |
| Po6 | 4f | 185.212 | 190.186 |
| Po7 | 4f | 185.689 | 190.657 |
| Po8 | 4f | 185.234 | 190.236 |
| Po9 | 4f | 185.284 | 190.229 |
| Po10 | 4f | 185.403 | 190.386 |
| Po11 | 4f | 185.182 | 190.225 |
| Po12 | 4f | 184.956 | 189.937 |
| Po13 | 4f | 185.708 | 190.688 |
| Po14 | 4f | 185.329 | 190.265 |
| Po15 | 4f | 185.293 | 190.244 |
| Po16 | 4f | 185.427 | 190.371 |
| Po17 | 4f | 185.091 | 190.087 |
| Po18 | 4f | 185.096 | 190.071 |
| Po19 | 4f | 185.393 | 190.413 |
| Po20 | 4f | 185.151 | 190.154 |
| Po21 | 4f | 185.255 | 190.206 |
| Po22 | 4f | 185.677 | 190.668 |
| Po23 | 4f | 185.239 | 190.278 |
| Po24 | 4f | 185.052 | 190.019 |

Its holes are made in a supercell of 80 atoms, in which a hole's images lie at least 13.0 Å away. It has no gap, so the electron stays in the cell, at the Fermi level.

A hole in P5's 2p shell, on a 3×3×2 mesh. The settings with the hole are below, and then the last cycles without it and with it.

```
ENCUT = 450
LREAL = Auto
NBANDS = 244
ISMEAR = 0
SIGMA = 0.1
METAGGA = R2SCAN
ICORELEVEL = 2
CLNT = 1
CLN = 2
CLL = 1
CLZ = 1
NELECT = 417.0

       N       E                     dE             d eps       ncg     rms          rms(c)
DAV:   8    -0.385264770186E+04   -0.29380E-04   -0.19833E-03  6320   0.846E-02    0.263E-01
DAV:   9    -0.385264765624E+04    0.45617E-04   -0.67821E-04  5568   0.437E-02
   1 F= -.38526477E+04 E0= -.38525695E+04  d E =-.156289E+00
the core state eigenenergies are
   1-  1s  -2103.7350  2s   -173.2963  2p   -123.5028

       N       E                     dE             d eps       ncg     rms          rms(c)
DAV:  16    -0.388865358092E+04   -0.66423E-03   -0.10889E-03  5384   0.539E-02    0.664E-01
DAV:  17    -0.388865361884E+04   -0.37919E-04   -0.70176E-05  3368   0.166E-02
   1 F= -.38886536E+04 E0= -.38885723E+04  d E =-.162539E+00
```

VASP's list of core levels for the supercell without the hole has it at -123.5028 eV, and that run has its Fermi level at 4.5718 eV. So the hole adds (-3888.572) − (-3852.570) + (-123.503) − (4.572) = -164.077 eV to the level's depth.

A hole in P8's 2p shell, on a 3×3×2 mesh. The settings with the hole are below, and then the last cycles without it and with it.

```
ENCUT = 450
LREAL = Auto
NBANDS = 244
ISMEAR = 0
SIGMA = 0.1
METAGGA = R2SCAN
ICORELEVEL = 2
CLNT = 1
CLN = 2
CLL = 1
CLZ = 1
NELECT = 417.0

       N       E                     dE             d eps       ncg     rms          rms(c)
DAV:   8    -0.385264964673E+04   -0.18666E-04   -0.19074E-03  6296   0.830E-02    0.260E-01
DAV:   9    -0.385264960039E+04    0.46333E-04   -0.64738E-04  5496   0.429E-02
   1 F= -.38526496E+04 E0= -.38525715E+04  d E =-.156278E+00
the core state eigenenergies are
   1-  1s  -2103.2825  2s   -172.8876  2p   -123.0912

       N       E                     dE             d eps       ncg     rms          rms(c)
DAV:  13    -0.388900752422E+04   -0.86491E-03   -0.81098E-03  5560   0.134E-01    0.554E-01
DAV:  14    -0.388900749022E+04    0.33998E-04   -0.61803E-04  6104   0.434E-02
   1 F= -.38890075E+04 E0= -.38889262E+04  d E =-.162500E+00
```

VASP's list of core levels for the supercell without the hole has it at -123.0912 eV, and that run has its Fermi level at 4.5718 eV. So the hole adds (-3888.926) − (-3852.571) + (-123.091) − (4.572) = -164.018 eV to the level's depth.

A hole in Tl7's 4f shell, on a 3×3×2 mesh. The settings with the hole are below, and then the last cycles without it and with it.

```
ENCUT = 450
LREAL = Auto
NBANDS = 250
ISMEAR = 0
SIGMA = 0.1
NELECT = 429.0
METAGGA = R2SCAN
ICORELEVEL = 2
CLNT = 2
CLN = 4
CLL = 3
CLZ = 1

       N       E                     dE             d eps       ncg     rms          rms(c)
DAV:   8    -0.385251059124E+04   -0.23122E-03   -0.16383E-03  7608   0.765E-02    0.319E-01
DAV:   9    -0.385251062186E+04   -0.30617E-04   -0.10459E-04  3304   0.231E-02
   1 F= -.38525106E+04 E0= -.38524325E+04  d E =-.156321E+00
the core state eigenenergies are
  17-  1s -85806.6551  2s -15314.9762  2p -13178.8977  3s  -3669.9871  3p  -3053.5686
       3d  -2417.0586  4s   -825.1727  4p   -622.0490  4d   -383.7828  4f   -120.0127
       5p    -73.6332

       N       E                     dE             d eps       ncg     rms          rms(c)
DAV:  12    -0.409693343908E+04   -0.13689E-03   -0.79637E-04  6568   0.536E-02    0.173E-01
DAV:  13    -0.409693343615E+04    0.29273E-05   -0.55678E-05  3436   0.162E-02
   1 F= -.40969334E+04 E0= -.40968609E+04  d E =-.145090E+00
```

VASP's list of core levels for the supercell without the hole has it at -120.0127 eV, and that run has its Fermi level at 4.5616 eV. So the hole adds (-4096.861) − (-3852.432) + (-120.013) − (4.562) = -369.003 eV to the level's depth.

A hole in Tl8's 4f shell, on a 3×3×2 mesh. The settings with the hole are below, and then the last cycles without it and with it.

```
ENCUT = 450
LREAL = Auto
NBANDS = 250
ISMEAR = 0
SIGMA = 0.1
NELECT = 429.0
METAGGA = R2SCAN
ICORELEVEL = 2
CLNT = 2
CLN = 4
CLL = 3
CLZ = 1

       N       E                     dE             d eps       ncg     rms          rms(c)
DAV:   8    -0.385251965212E+04   -0.18799E-03   -0.15564E-03  7252   0.733E-02    0.301E-01
DAV:   9    -0.385251970799E+04   -0.55869E-04   -0.68252E-05  3296   0.221E-02
   1 F= -.38525197E+04 E0= -.38524416E+04  d E =-.156273E+00
the core state eigenenergies are
  17-  1s -85806.7081  2s -15315.0251  2p -13178.9468  3s  -3670.0341  3p  -3053.6156
       3d  -2417.1055  4s   -825.2181  4p   -622.0943  4d   -383.8278  4f   -120.0575
       5p    -73.6809

       N       E                     dE             d eps       ncg     rms          rms(c)
DAV:  12    -0.409669992293E+04   -0.35159E-03   -0.16795E-03  6976   0.735E-02    0.140E-01
DAV:  13    -0.409669993689E+04   -0.13960E-04   -0.85164E-05  3488   0.231E-02
   1 F= -.40966999E+04 E0= -.40966211E+04  d E =-.157666E+00
```

VASP's list of core levels for the supercell without the hole has it at -120.0575 eV, and that run has its Fermi level at 4.5618 eV. So the hole adds (-4096.621) − (-3852.442) + (-120.058) − (4.562) = -368.799 eV to the level's depth.

A hole in Po7's 4f shell, on a 3×3×2 mesh. The settings with the hole are below, and then the last cycles without it and with it.

```
ENCUT = 450
LREAL = Auto
NBANDS = 250
ISMEAR = 0
SIGMA = 0.1
NELECT = 429.0
METAGGA = R2SCAN
ICORELEVEL = 2
CLNT = 3
CLN = 4
CLL = 3
CLZ = 1

       N       E                     dE             d eps       ncg     rms          rms(c)
DAV:   9    -0.385251850961E+04    0.87529E-04   -0.48963E-04  5508   0.387E-02    0.538E-02
DAV:  10    -0.385251850793E+04    0.16798E-05   -0.10820E-04  3480   0.317E-02
   1 F= -.38525185E+04 E0= -.38524404E+04  d E =-.156219E+00
the core state eigenenergies are
  33-  1s -93463.5928  2s -16907.9476  2p -14427.7707  3s  -4119.4660  3p  -3411.7046
       3d  -2714.6416  4s   -965.1300  4p   -732.1663  4d   -469.3581  4f   -180.9929
       5p   -104.9254

       N       E                     dE             d eps       ncg     rms          rms(c)
DAV:  13    -0.417427947446E+04   -0.81458E-04   -0.19676E-03  6524   0.945E-02    0.131E-01
DAV:  14    -0.417427948263E+04   -0.81730E-05   -0.10674E-04  3504   0.305E-02
   1 F= -.41742795E+04 E0= -.41742011E+04  d E =-.156715E+00
```

VASP's list of core levels for the supercell without the hole has it at -180.9929 eV, and that run has its Fermi level at 4.5351 eV. So the hole adds (-4174.201) − (-3852.440) + (-180.993) − (4.535) = -507.289 eV to the level's depth.

A hole in Po9's 4f shell, on a 3×3×2 mesh. The settings with the hole are below, and then the last cycles without it and with it.

```
ENCUT = 450
LREAL = Auto
NBANDS = 250
ISMEAR = 0
SIGMA = 0.1
NELECT = 429.0
METAGGA = R2SCAN
ICORELEVEL = 2
CLNT = 3
CLN = 4
CLL = 3
CLZ = 1

       N       E                     dE             d eps       ncg     rms          rms(c)
DAV:   9    -0.385251979452E+04    0.80198E-04   -0.45784E-04  5352   0.373E-02    0.578E-02
DAV:  10    -0.385251979023E+04    0.42850E-05   -0.99601E-05  3428   0.298E-02
   1 F= -.38525198E+04 E0= -.38524417E+04  d E =-.156220E+00
the core state eigenenergies are
  33-  1s -93463.4548  2s -16907.8123  2p -14427.6353  3s  -4119.3318  3p  -3411.5704
       3d  -2714.5075  4s   -964.9969  4p   -732.0333  4d   -469.2252  4f   -180.8601
       5p   -104.7935

       N       E                     dE             d eps       ncg     rms          rms(c)
DAV:  12    -0.417436983253E+04   -0.14737E-03   -0.16754E-03  5648   0.754E-02    0.131E-01
DAV:  13    -0.417436991166E+04   -0.79123E-04   -0.22229E-04  4608   0.364E-02
   1 F= -.41743699E+04 E0= -.41742933E+04  d E =-.153165E+00
```

VASP's list of core levels for the supercell without the hole has it at -180.8601 eV, and that run has its Fermi level at 4.5351 eV. So the hole adds (-4174.293) − (-3852.442) + (-180.860) − (4.535) = -507.247 eV to the level's depth.

| Site | Depth (eV) | Hole taken from | What it adds (eV) | Sum (eV) |
| --- | --- | --- | --- | --- |
| P1 | 128.115 | P5 | -164.077 | -35.962 |
| P2 | 128.080 | P5 | -164.077 | -35.997 |
| P3 | 128.075 | P5 | -164.077 | -36.003 |
| P4 | 128.001 | P5 | -164.077 | -36.076 |
| P5 | 128.066 | P5 | -164.077 | -36.011 |
| P6 | 128.103 | P5 | -164.077 | -35.974 |
| P7 | 127.825 | P8 | -164.018 | -36.193 |
| P8 | 127.657 | P8 | -164.018 | -36.361 |
| Tl1 | 124.706 | Tl8 | -368.799 | -244.093 |
| Tl2 | 124.577 | Tl7 | -369.003 | -244.426 |
| Tl3 | 124.512 | Tl8 | -368.799 | -244.287 |
| Tl4 | 124.806 | Tl7 | -369.003 | -244.197 |
| Tl5 | 124.433 | Tl8 | -368.799 | -244.366 |
| Tl6 | 124.558 | Tl7 | -369.003 | -244.445 |
| Tl7 | 124.558 | Tl7 | -369.003 | -244.445 |
| Tl8 | 124.546 | Tl8 | -368.799 | -244.252 |
| Po1 | 185.499 | Po7 | -507.289 | -321.789 |
| Po2 | 184.983 | Po9 | -507.247 | -322.264 |
| Po3 | 185.299 | Po9 | -507.247 | -321.948 |
| Po4 | 185.482 | Po9 | -507.247 | -321.765 |
| Po5 | 185.544 | Po7 | -507.289 | -321.745 |
| Po6 | 185.212 | Po9 | -507.247 | -322.035 |
| Po7 | 185.689 | Po7 | -507.289 | -321.600 |
| Po8 | 185.234 | Po9 | -507.247 | -322.013 |
| Po9 | 185.284 | Po9 | -507.247 | -321.963 |
| Po10 | 185.403 | Po9 | -507.247 | -321.844 |
| Po11 | 185.182 | Po9 | -507.247 | -322.065 |
| Po12 | 184.956 | Po9 | -507.247 | -322.291 |
| Po13 | 185.708 | Po7 | -507.289 | -321.580 |
| Po14 | 185.329 | Po9 | -507.247 | -321.917 |
| Po15 | 185.293 | Po9 | -507.247 | -321.953 |
| Po16 | 185.427 | Po9 | -507.247 | -321.820 |
| Po17 | 185.091 | Po9 | -507.247 | -322.156 |
| Po18 | 185.096 | Po9 | -507.247 | -322.150 |
| Po19 | 185.393 | Po7 | -507.289 | -321.896 |
| Po20 | 185.151 | Po9 | -507.247 | -322.096 |
| Po21 | 185.255 | Po9 | -507.247 | -321.992 |
| Po22 | 185.677 | Po7 | -507.289 | -321.612 |
| Po23 | 185.239 | Po9 | -507.247 | -322.008 |
| Po24 | 185.052 | Po9 | -507.247 | -322.195 |

## TlPo, a competing phase

Within 0.02 Å its space group is Cc, and its cell of 16 atoms has these vectors in Å, which fix x, y and z: a₁ = (-2.7528, 0.0000, 5.7413); a₂ = (7.3483, -6.6140, -0.0277); a₃ = (7.3483, 6.6140, -0.0277). Each atom's number in VASP's tables for this cell (a supercell has its own), its site and its fractional coordinates are:

```
  1 Tl1   0.27935 0.84494 0.69295
  2 Tl2   0.72031 0.15371 0.30582
  3 Tl3   0.57890 0.30569 0.84620
  4 Tl4   0.42235 0.69342 0.15417
  5 Tl1   0.77935 0.69295 0.84494
  6 Tl4   0.92235 0.15417 0.69342
  7 Tl3   0.07890 0.84621 0.30569
  8 Tl2   0.22031 0.30582 0.15371
  9 Po1   0.74928 0.99888 0.00045
 10 Po1   0.24928 0.00045 0.99888
 11 Po2   0.99913 0.50025 0.49912
 12 Po2   0.49913 0.49912 0.50025
 13 Po3   0.32321 0.16271 0.50082
 14 Po3   0.82321 0.50082 0.16271
 15 Po4   0.17465 0.50012 0.83746
 16 Po4   0.67465 0.83746 0.50012
```

| Site | Atoms in the cell | Neighbours (within 1.2 times either atom's nearest, as they are or scaled by covalent radii, with no atom but hydrogen between; a cation among anions lists only those) |
| --- | --- | --- |
| Tl1 | 2 | 7 Po at 3.48–3.70 Å |
| Tl2 | 2 | 7 Po at 3.47–3.71 Å |
| Tl3 | 2 | 7 Po at 3.48–3.71 Å |
| Tl4 | 2 | 7 Po at 3.47–3.71 Å |
| Po1 | 2 | 2 Po at 3.18 Å; 8 Tl at 3.55–3.62 Å |
| Po2 | 2 | 4 Po at 3.15–3.18 Å; 4 Tl at 3.70–3.71 Å |
| Po3 | 2 | 1 Po at 3.15 Å; 8 Tl at 3.48–3.70 Å |
| Po4 | 2 | 1 Po at 3.16 Å; 8 Tl at 3.47–3.68 Å |

The ground state in r²SCAN, on a 6×4×4 mesh, where the Fermi level is at 2.1103 eV. Its core levels, by atom, are:

```
       N       E                     dE             d eps       ncg     rms          rms(c)
DAV:   9    -0.903191846443E+03    0.26541E-06   -0.13778E-06  6066   0.134E-02
   1 F= -.90319185E+03 E0= -.90318198E+03  d E =-.197285E-01

the core state eigenenergies are
   1-  1s -85808.9896  2s -15317.3070  2p -13181.2287  3s  -3672.3133  3p  -3055.8947
       3d  -2419.3852  4s   -827.4923  4p   -624.3679  4d   -386.1010  4f   -122.3303
       5p    -75.9428
   2-  1s -85808.9956  2s -15317.3129  2p -13181.2347  3s  -3672.3192  3p  -3055.9006
       3d  -2419.3911  4s   -827.4981  4p   -624.3737  4d   -386.1068  4f   -122.3361
       5p    -75.9486
   3-  1s -85808.9928  2s -15317.3103  2p -13181.2320  3s  -3672.3166  3p  -3055.8980
       3d  -2419.3885  4s   -827.4955  4p   -624.3712  4d   -386.1043  4f   -122.3336
       5p    -75.9461
   4-  1s -85808.9874  2s -15317.3049  2p -13181.2266  3s  -3672.3112  3p  -3055.8925
       3d  -2419.3831  4s   -827.4901  4p   -624.3658  4d   -386.0989  4f   -122.3282
       5p    -75.9406
   5-  1s -85808.9896  2s -15317.3070  2p -13181.2287  3s  -3672.3133  3p  -3055.8947
       3d  -2419.3852  4s   -827.4923  4p   -624.3679  4d   -386.1010  4f   -122.3303
       5p    -75.9428
   6-  1s -85808.9874  2s -15317.3049  2p -13181.2266  3s  -3672.3112  3p  -3055.8925
       3d  -2419.3831  4s   -827.4901  4p   -624.3658  4d   -386.0989  4f   -122.3282
       5p    -75.9406
   7-  1s -85808.9928  2s -15317.3103  2p -13181.2320  3s  -3672.3166  3p  -3055.8980
       3d  -2419.3885  4s   -827.4955  4p   -624.3712  4d   -386.1043  4f   -122.3336
       5p    -75.9461
   8-  1s -85808.9956  2s -15317.3129  2p -13181.2347  3s  -3672.3192  3p  -3055.9006
       3d  -2419.3911  4s   -827.4981  4p   -624.3737  4d   -386.1068  4f   -122.3361
       5p    -75.9486
   9-  1s -93465.3073  2s -16909.6684  2p -14429.4913  3s  -4121.1846  3p  -3413.4231
       3d  -2716.3612  4s   -966.8416  4p   -733.8771  4d   -471.0685  4f   -182.7030
       5p   -106.6193
  10-  1s -93465.3073  2s -16909.6684  2p -14429.4913  3s  -4121.1846  3p  -3413.4231
       3d  -2716.3612  4s   -966.8416  4p   -733.8771  4d   -471.0685  4f   -182.7030
       5p   -106.6193
  11-  1s -93465.8177  2s -16910.1707  2p -14429.9940  3s  -4121.6864  3p  -3413.9250
       3d  -2716.8624  4s   -967.3459  4p   -734.3817  4d   -471.5731  4f   -183.2077
       5p   -107.1349
  12-  1s -93465.8177  2s -16910.1707  2p -14429.9940  3s  -4121.6864  3p  -3413.9250
       3d  -2716.8624  4s   -967.3459  4p   -734.3817  4d   -471.5731  4f   -183.2077
       5p   -107.1349
  13-  1s -93465.0087  2s -16909.3714  2p -14429.1943  3s  -4120.8868  3p  -3413.1252
       3d  -2716.0636  4s   -966.5415  4p   -733.5768  4d   -470.7681  4f   -182.4025
       5p   -106.3128
  14-  1s -93465.0087  2s -16909.3714  2p -14429.1943  3s  -4120.8868  3p  -3413.1252
       3d  -2716.0636  4s   -966.5415  4p   -733.5768  4d   -470.7681  4f   -182.4025
       5p   -106.3128
  15-  1s -93464.9961  2s -16909.3587  2p -14429.1815  3s  -4120.8740  3p  -3413.1124
       3d  -2716.0509  4s   -966.5286  4p   -733.5638  4d   -470.7551  4f   -182.3895
       5p   -106.2994
  16-  1s -93464.9961  2s -16909.3587  2p -14429.1815  3s  -4120.8740  3p  -3413.1124
       3d  -2716.0509  4s   -966.5286  4p   -733.5638  4d   -470.7551  4f   -182.3895
       5p   -106.2994
```

The ground state in LAK, on a 6×4×4 mesh, where the Fermi level is at 2.5247 eV. Its core levels, by atom, are:

```
       N       E                     dE             d eps       ncg     rms          rms(c)
DAV:  10     0.878651091458E+03   -0.23683E-06   -0.16252E-06  6096   0.166E-02
   1 F= 0.87865109E+03 E0= 0.87866113E+03  d E =-.200828E-01

the core state eigenenergies are
   1-  1s -85843.6301  2s -15339.3399  2p -13205.5911  3s  -3682.1698  3p  -3066.3603
       3d  -2431.1807  4s   -832.0800  4p   -628.8953  4d   -390.7007  4f   -126.3756
       5p    -77.2082
   2-  1s -85843.6363  2s -15339.3461  2p -13205.5972  3s  -3682.1759  3p  -3066.3663
       3d  -2431.1867  4s   -832.0859  4p   -628.9012  4d   -390.7066  4f   -126.3815
       5p    -77.2138
   3-  1s -85843.6332  2s -15339.3430  2p -13205.5942  3s  -3682.1730  3p  -3066.3634
       3d  -2431.1838  4s   -832.0831  4p   -628.8984  4d   -390.7038  4f   -126.3787
       5p    -77.2114
   4-  1s -85843.6283  2s -15339.3382  2p -13205.5893  3s  -3682.1681  3p  -3066.3585
       3d  -2431.1789  4s   -832.0781  4p   -628.8935  4d   -390.6989  4f   -126.3737
       5p    -77.2062
   5-  1s -85843.6301  2s -15339.3399  2p -13205.5911  3s  -3682.1698  3p  -3066.3603
       3d  -2431.1807  4s   -832.0800  4p   -628.8953  4d   -390.7007  4f   -126.3756
       5p    -77.2082
   6-  1s -85843.6283  2s -15339.3382  2p -13205.5893  3s  -3682.1681  3p  -3066.3585
       3d  -2431.1789  4s   -832.0781  4p   -628.8935  4d   -390.6989  4f   -126.3737
       5p    -77.2062
   7-  1s -85843.6332  2s -15339.3430  2p -13205.5942  3s  -3682.1730  3p  -3066.3634
       3d  -2431.1838  4s   -832.0831  4p   -628.8984  4d   -390.7038  4f   -126.3787
       5p    -77.2114
   8-  1s -85843.6363  2s -15339.3461  2p -13205.5972  3s  -3682.1759  3p  -3066.3663
       3d  -2431.1867  4s   -832.0859  4p   -628.9012  4d   -390.7066  4f   -126.3815
       5p    -77.2138
   9-  1s -93500.3355  2s -16932.6938  2p -14455.0493  3s  -4131.6593  3p  -3424.5649
       3d  -2728.8688  4s   -971.7757  4p   -738.7456  4d   -476.0759  4f   -187.2855
       5p   -108.3633
  10-  1s -93500.3355  2s -16932.6938  2p -14455.0493  3s  -4131.6593  3p  -3424.5649
       3d  -2728.8688  4s   -971.7757  4p   -738.7456  4d   -476.0759  4f   -187.2855
       5p   -108.3633
  11-  1s -93500.7707  2s -16933.1214  2p -14455.4771  3s  -4132.0897  3p  -3424.9955
       3d  -2729.2983  4s   -972.2124  4p   -739.1830  4d   -476.5136  4f   -187.7236
       5p   -108.8161
  12-  1s -93500.7707  2s -16933.1214  2p -14455.4771  3s  -4132.0897  3p  -3424.9955
       3d  -2729.2983  4s   -972.2124  4p   -739.1830  4d   -476.5136  4f   -187.7236
       5p   -108.8161
  13-  1s -93500.0848  2s -16932.4449  2p -14454.8003  3s  -4131.4079  3p  -3424.3135
       3d  -2728.6178  4s   -971.5203  4p   -738.4898  4d   -475.8199  4f   -187.0291
       5p   -108.0960
  14-  1s -93500.0848  2s -16932.4449  2p -14454.8003  3s  -4131.4079  3p  -3424.3135
       3d  -2728.6178  4s   -971.5203  4p   -738.4898  4d   -475.8199  4f   -187.0291
       5p   -108.0960
  15-  1s -93500.0737  2s -16932.4337  2p -14454.7892  3s  -4131.3966  3p  -3424.3022
       3d  -2728.6066  4s   -971.5088  4p   -738.4783  4d   -475.8083  4f   -187.0176
       5p   -108.0839
  16-  1s -93500.0737  2s -16932.4337  2p -14454.7892  3s  -4131.3966  3p  -3424.3022
       3d  -2728.6066  4s   -971.5088  4p   -738.4783  4d   -475.8083  4f   -187.0176
       5p   -108.0839
```

A level's depth is the Fermi level less its own energy:

| Site | Shell | Depth in r²SCAN (eV) | Depth in LAK (eV) |
| --- | --- | --- | --- |
| Tl1 | 4f | 124.441 | 128.900 |
| Tl2 | 4f | 124.446 | 128.906 |
| Tl3 | 4f | 124.444 | 128.903 |
| Tl4 | 4f | 124.439 | 128.898 |
| Po1 | 4f | 184.813 | 189.810 |
| Po2 | 4f | 185.318 | 190.248 |
| Po3 | 4f | 184.513 | 189.554 |
| Po4 | 4f | 184.500 | 189.542 |

Further known sources of error: a numerical error that none of the above covers.
